# The study of self-trapping for F1: TbPrHf2F14

Its other runs
| Program | Run | Functional | Cutoff or basis | Atoms | k-mesh | Energy (eV) | Levels round the gap (eV) |
| --- | --- | --- | --- | --- | --- | --- | --- |
| VASP | supercell | pbesol | 300 eV | 72 | one point | −519.14663 | −2.517 −2.513 4.725 4.782 |
| VASP | supercell | r2scan+rvv10 | 420 eV | 72 | one point | −1067.17988 | −3.236 −3.229 4.765 4.825 |
| VASP | supercell distorted for a carrier | pbesol | 300 eV | 72 | one point | −517.69721 | −0.040 0.304 4.602 4.640 |
| VASP | supercell distorted for a carrier | pbesol | 300 eV | 72 | one point | −517.27087 | −0.325 0.708 4.619 4.663 |
| VASP | supercell distorted for a carrier | pbesol | 300 eV | 72 | one point | −516.64849 | 0.958 1.070 4.547 4.597 |
| VASP | supercell distorted for a carrier | pbesol | 300 eV | 72 | one point | −517.20869 | −0.447 0.788 4.623 4.654 |
| VASP | supercell distorted for a carrier | pbesol | 300 eV | 72 | one point | −517.13944 | −0.760 0.148 4.630 4.641 |
| VASP | supercell distorted for a carrier | r2scan+rvv10 | 420 eV | 72 | one point | −1065.69306 | −0.615 −0.318 4.632 4.687 |
| VASP | supercell distorted for a carrier | r2scan+rvv10 | 420 eV | 72 | one point | −1065.16537 | −0.919 0.196 4.647 4.699 |
| VASP | supercell | pbesol | 300 eV | 72 | one point | −519.14566 | −2.513 −2.508 4.725 4.782 |
| VASP | supercell | pbesol | 300 eV | 72 | one point | −519.14523 | −2.512 −2.508 4.726 4.784 |
| VASP | supercell distorted for a carrier | pbesol | 300 eV | 72 | one point | −518.38481 | −1.174 −1.156 4.646 4.672 |
| VASP | supercell distorted for a carrier | pbesol | 300 eV | 72 | one point | −518.38315 | −1.142 −1.137 4.665 4.717 |
| VASP | supercell distorted for a carrier | pbesol | 300 eV | 72 | one point | −518.44840 | −1.227 −1.209 4.640 4.661 |
| VASP | supercell distorted for a carrier | pbesol | 300 eV | 72 | one point | −518.44274 | −1.193 −1.188 4.661 4.714 |
| VASP | supercell distorted for a carrier | r2scan+rvv10 | 420 eV | 72 | one point | −1066.44099 | −1.862 −1.858 4.700 4.766 |
